# Band alignment by G₀W₀ for F3-1: KH2Pb2AuO4

Its self-consistent runs, the preliminary ones and those for corrections included. Energies and band edges depend on the cutoff and k-points, and different programs and functionals share no zero. A gap that is reported also takes in k-points off these meshes
| Program | Functional | Cutoff (eV) | Cell | Å³/atom | k-points | Energy (eV) | Band edges on its mesh (eV) | Pressure (GPa) | Largest force (eV/Å) |
| --- | --- | --- | --- | --- | --- | --- | --- | --- | --- |
| Our DFT code | r2scan+rvv10 | 500 | K4Pb8Au4O16H8 | 15.988 | 8 | −163371.53763 | 6.9211 9.3401 | −0.281 | 0.0727 |
| Our DFT code | r2scan+rvv10 | 500 | K4Pb8Au4O16H8 | 15.988 | 25 | −163371.53738 | 7.0243 9.3401 | −0.280 | 0.0726 |
| Our DFT code | r2scan+rvv10 | 500 | K4Pb8Au4O16H8 | 15.988 | 8 | −163371.53763 | 6.9211 9.3401 |  |  |
| Our DFT code | r2scan+rvv10 | 500 | O32H16Au8Pb16K8 | 24.296 | 8 | −326740.37431 | 2.6855 5.0469 | −0.345 | 1.4310 |
| Our DFT code | r2scan+rvv10 | 500 | K4Pb8Au4O16H8 | 15.988 | 12 | −163371.53826 | 7.0241 9.3667 | −0.282 | 0.0724 |
| Our DFT code | r2scan+rvv10 | 500 | O16H8Au4Pb8K4 | 32.603 | 6 | −163369.71641 | 0.9777 3.4146 | −0.162 | 0.1517 |
| Our DFT code | r2scan+rvv10 | 500 | O16H8Au4Pb8K4 | 32.603 | 8 | −163369.71993 | 0.9367 3.4699 | −0.165 | 0.1519 |
| Our DFT code | r2scan+rvv10 | 500 | Pb8O16K4H8Au4 | 31.741 | 6 | −163367.43192 | 1.6983 3.5811 | −0.316 | 0.2030 |
| Our DFT code | r2scan+rvv10 | 500 | Pb8O16K4H8Au4 | 31.741 | 6 | −163367.42659 | 1.6728 3.5817 | −0.317 | 0.1986 |
| Our DFT code | r2scan+rvv10 | 500 | O32H16Au8Pb16K8 | 24.296 | 6 | −326741.26029 | 3.0061 5.3426 | −0.208 | 0.0753 |
| Our DFT code | r2scan+rvv10 | 500 | O32H16Au8Pb16K8 | 24.296 | 8 | −326741.26642 | 2.9627 5.3663 | −0.212 | 0.0732 |
| Our DFT code | r2scan+rvv10 | 500 | K4Pb8Au4O16H8 | 15.988 | 8 | −163371.53683 | 6.9259 9.3959 | −0.280 | 0.0726 |
| VASP | r2scan+rvv10 | 600 | K4Pb8Au4O16H8 | 15.988 | 8 | −838.96876 |  | 0.008 | 0.0402 |

Further known sources of error: the limited number of empty bands.
